# A search under pressure: Zn4HI7

DFT here is VASP in r²SCAN+rVV10.

S11 at 12 GPa, as DFT relaxed it:
P-1; a 3.842, b 6.461, c 23.184, α 85.6, β 89.2, γ 73.3
Zn 2i 0.664 0.645 0.843
Zn 2i 0.656 0.354 0.052
Zn 2i 0.728 0.529 0.569
Zn 2i 0.817 0.410 0.294
H 2i 0.297 0.470 0.092
I 2i 0.369 0.252 0.536
I 2i 0.973 0.946 0.878
I 2i 0.287 0.372 0.810
I 2i 0.287 0.256 0.972
I 2i 0.086 0.808 0.602
I 2i 0.541 0.867 0.741
I 2i 0.826 0.311 0.673
Zn has 5 or 6 H/I at 1.63–2.98 Å.

VASP's OSZICAR for S11 at 12 GPa, and the stress from its OUTCAR, to which the script adds a correction for the finite basis (the Pulay stress):
       N       E                     dE             d eps       ncg     rms          rms(c)
DAV:   1    -0.422705420089E+03   -0.42271E+03   -0.64649E+00  5940   0.238E+01    0.481E+00
DAV:   2    -0.422582433419E+03    0.12299E+00   -0.10914E+00  5535   0.221E+01    0.339E+00
DAV:   3    -0.422592041405E+03   -0.96080E-02   -0.68627E-02  6240   0.498E+00    0.154E+00
DAV:   4    -0.422592201699E+03   -0.16029E-03   -0.16414E-02  6540   0.281E+00    0.269E-01
DAV:   5    -0.422592178859E+03    0.22840E-04   -0.31517E-03  6105   0.119E+00    0.280E-01
DAV:   6    -0.422592195398E+03   -0.16539E-04   -0.40178E-04  6195   0.166E-01    0.237E-01
DAV:   7    -0.422592196268E+03   -0.87017E-06   -0.24332E-04  5775   0.486E-01    0.414E-02
DAV:   8    -0.422592158263E+03    0.38005E-04   -0.70439E-05  4380   0.252E-01    0.253E-02
DAV:   9    -0.422592159376E+03   -0.11128E-05   -0.26617E-05  4155   0.395E-02
   1 F= -.42259216E+03 E0= -.42259216E+03  d E =-.591386E-20
  in kB     116.24973   121.25621   121.35457    -0.02906    -0.57163     0.20416
  external pressure =      119.62 kB  Pullay stress =        0.00 kB

P1 at 12 GPa, as DFT relaxed it:
C2; a 12.193, b 3.840, c 23.860, α 90.0, β 98.8, γ 90.0
Zn 4c 0.007 0.103 0.364
Zn 4c 0.032 0.993 0.096
Zn 2b 0.000 0.604 0.500
Zn 4c 0.013 0.609 0.228
Zn 2a 0.000 0.321 0.000
H 4c 0.939 0.080 0.041
I 4c 0.650 0.617 0.192
I 4c 0.887 0.575 0.128
I 4c 0.674 0.122 0.048
I 4c 0.141 0.603 0.330
I 4c 0.134 0.103 0.466
I 4c 0.881 0.101 0.263
I 4c 0.873 0.602 0.398
Zn has 4 to 6 H/I at 1.61–3.02 Å.

VASP's OSZICAR for P1 at 12 GPa, and the stress from its OUTCAR, to which the script adds a correction for the finite basis (the Pulay stress):
       N       E                     dE             d eps       ncg     rms          rms(c)
DAV:   1    -0.422836377044E+03   -0.42284E+03   -0.64602E+00  5940   0.233E+01    0.479E+00
DAV:   2    -0.422709700291E+03    0.12668E+00   -0.11045E+00  5565   0.221E+01    0.333E+00
DAV:   3    -0.422718730204E+03   -0.90299E-02   -0.67832E-02  6435   0.468E+00    0.148E+00
DAV:   4    -0.422719046381E+03   -0.31618E-03   -0.15939E-02  6450   0.141E+00    0.233E-01
DAV:   5    -0.422718994763E+03    0.51619E-04   -0.23766E-03  6015   0.890E-01    0.243E-01
DAV:   6    -0.422719013583E+03   -0.18820E-04   -0.28892E-04  6225   0.194E-01    0.221E-01
DAV:   7    -0.422719046597E+03   -0.33015E-04   -0.22243E-04  5415   0.670E-01    0.119E-01
DAV:   8    -0.422718993664E+03    0.52933E-04   -0.12664E-04  5040   0.426E-01    0.536E-02
DAV:   9    -0.422718989146E+03    0.45180E-05   -0.61831E-05  4185   0.119E-01
   1 F= -.42271899E+03 E0= -.42271899E+03  d E =-.133328E-22
  in kB     122.99758   118.51228   123.92161     0.00000     0.00000     0.75346
  external pressure =      121.81 kB  Pullay stress =        0.00 kB

S20 at 12 GPa, as DFT relaxed it:
P1; a 3.847, b 6.426, c 46.903, α 89.9, β 87.7, γ 72.6
Zn 0.689 0.365 0.947
Zn 0.659 0.847 0.608
Zn 0.401 0.833 0.558
Zn 0.830 0.033 0.497
Zn 0.030 0.952 0.675
Zn 0.277 0.262 0.879
Zn 0.862 0.159 0.811
Zn 0.447 0.055 0.743
Zn 0.155 0.019 0.447
Zn 0.269 0.589 0.130
Zn 0.625 0.590 0.082
Zn 0.100 0.466 0.015
Zn 0.582 0.587 0.178
Zn 0.697 0.914 0.380
Zn 0.285 0.811 0.312
Zn 0.864 0.711 0.244
H 0.621 0.959 0.577
H 0.426 0.736 0.150
H 0.591 0.442 0.109
H 0.193 0.905 0.478
I 0.982 0.138 0.624
I 0.681 0.659 0.658
I 0.265 0.538 0.588
I 0.971 0.191 0.543
I 0.743 0.674 0.513
I 0.037 0.656 0.964
I 0.758 0.180 0.998
I 0.624 0.552 0.896
I 0.343 0.076 0.931
I 0.210 0.448 0.828
I 0.929 0.973 0.863
I 0.796 0.344 0.759
I 0.514 0.869 0.795
I 0.383 0.240 0.692
I 0.099 0.765 0.726
I 0.115 0.272 0.154
I 0.823 0.905 0.106
I 0.434 0.763 0.033
I 0.199 0.279 0.066
I 0.431 0.328 0.467
I 0.039 0.206 0.397
I 0.783 0.727 0.431
I 0.632 0.101 0.329
I 0.353 0.625 0.363
I 0.220 0.998 0.261
I 0.937 0.520 0.295
I 0.827 0.899 0.194
I 0.511 0.414 0.226
Zn has 4 to 6 H/I at 1.60–3.06 Å.

VASP's OSZICAR for S20 at 12 GPa, and the stress from its OUTCAR, to which the script adds a correction for the finite basis (the Pulay stress):
       N       E                     dE             d eps       ncg     rms          rms(c)
DAV:   1    -0.845697562885E+03   -0.84570E+03   -0.12680E+01 11115   0.258E+01    0.688E+00
DAV:   2    -0.845505854643E+03    0.19171E+00   -0.16478E+00 10680   0.240E+01    0.490E+00
DAV:   3    -0.845540952317E+03   -0.35098E-01   -0.43575E-01 10290   0.142E+01    0.193E+00
DAV:   4    -0.845533510741E+03    0.74416E-02   -0.13547E-01 10215   0.129E+01    0.400E-01
DAV:   5    -0.845534722998E+03   -0.12123E-02   -0.29732E-02 11370   0.266E+00    0.528E-01
DAV:   6    -0.845536003955E+03   -0.12810E-02   -0.10276E-02  9930   0.108E+00    0.725E-01
DAV:   7    -0.845536055917E+03   -0.51963E-04   -0.11743E-03 10305   0.968E-01    0.476E-01
DAV:   8    -0.845535643416E+03    0.41250E-03   -0.76740E-04 11160   0.812E-01    0.290E-01
DAV:   9    -0.845535540278E+03    0.10314E-03   -0.36348E-04  8745   0.268E-01    0.256E-01
DAV:  10    -0.845535518768E+03    0.21510E-04   -0.83650E-05  7725   0.793E-02    0.237E-01
DAV:  11    -0.845535405004E+03    0.11376E-03   -0.56307E-05  6195   0.210E-01    0.184E-01
DAV:  12    -0.845535179802E+03    0.22520E-03   -0.37700E-04  7845   0.543E-01    0.656E-02
DAV:  13    -0.845535174865E+03    0.49371E-05   -0.10595E-04  7755   0.992E-02
   1 F= -.84553517E+03 E0= -.84553517E+03  d E =-.464726E-22
  in kB     114.83778   119.72459   120.10035    -0.09503    -0.62927    -0.12869
  external pressure =      118.22 kB  Pullay stress =        0.00 kB

ZnI2 at 12 GPa, as DFT relaxed it:
P-3m1; a 3.784, b 3.784, c 6.040, α 90.0, β 90.0, γ 120.0
Zn 1a 0.000 0.000 0.000
I 2d 0.667 0.333 0.735
Zn has 6 I at 2.71 Å.

VASP's OSZICAR for ZnI2 at 12 GPa, and the stress from its OUTCAR, to which the script adds a correction for the finite basis (the Pulay stress):
       N       E                     dE             d eps       ncg     rms          rms(c)
DAV:   1    -0.583977730963E+02   -0.58398E+02   -0.14347E+00  2352   0.350E+01    0.212E+00
DAV:   2    -0.583150137874E+02    0.82759E-01   -0.53877E-01  2464   0.251E+01    0.132E+00
DAV:   3    -0.583164613087E+02   -0.14475E-02   -0.16151E-02  2432   0.389E+00    0.775E-01
DAV:   4    -0.583164447863E+02    0.16522E-04   -0.38197E-03  2880   0.590E-01    0.139E-01
DAV:   5    -0.583164054608E+02    0.39326E-04   -0.22044E-04  2304   0.119E-01    0.607E-02
DAV:   6    -0.583163990775E+02    0.63833E-05   -0.12909E-05  2608   0.270E-02    0.234E-02
DAV:   7    -0.583164051694E+02   -0.60920E-05   -0.31582E-06  2384   0.203E-02    0.401E-03
DAV:   8    -0.583164036410E+02    0.15284E-05   -0.14331E-07  1872   0.299E-03    0.284E-03
DAV:   9    -0.583164036715E+02   -0.30442E-07   -0.29830E-08  1744   0.155E-03
   1 F= -.58316404E+02 E0= -.58316404E+02  d E =-.598667E-30
  in kB     117.42914   117.42914   119.13449    -0.00000    -0.00000     0.00000
  external pressure =      118.00 kB  Pullay stress =        0.00 kB

Zn at 12 GPa, as DFT relaxed it:
P63/mmc; a 2.558, b 2.558, c 4.497, α 90.0, β 90.0, γ 120.0
Zn 2d 0.333 0.667 0.750
Zn has 12 neighbours at 2.56–2.69 Å.

VASP's OSZICAR for Zn at 12 GPa, and the stress from its OUTCAR, to which the script adds a correction for the finite basis (the Pulay stress):
       N       E                     dE             d eps       ncg     rms          rms(c)
DAV:   1    -0.169639905854E+02   -0.16964E+02   -0.47140E-01 14336   0.223E+01    0.152E+00
DAV:   2    -0.168925471328E+02    0.71443E-01   -0.20890E-01 12344   0.202E+01    0.205E-01
DAV:   3    -0.168925528095E+02   -0.56767E-05   -0.11137E-02 15440   0.367E+00    0.905E-02
DAV:   4    -0.168924423010E+02    0.11051E-03   -0.45001E-04 14984   0.396E-01    0.987E-03
DAV:   5    -0.168924385274E+02    0.37736E-05   -0.20301E-05 14024   0.173E-01    0.497E-03
DAV:   6    -0.168924500111E+02   -0.11484E-04   -0.34496E-06 13736   0.508E-02    0.782E-04
DAV:   7    -0.168924506622E+02   -0.65112E-06   -0.38893E-08  6472   0.797E-03    0.304E-04
DAV:   8    -0.168924489000E+02    0.17621E-05   -0.41457E-08  6088   0.331E-03    0.174E-04
DAV:   9    -0.168924485967E+02    0.30334E-06   -0.32165E-08  5760   0.433E-03
   1 F= -.16892449E+02 E0= -.16890712E+02  d E =-.347346E-02
  in kB     123.83246   123.83246   108.95759    -0.00000     0.00000     0.00000
  external pressure =      118.87 kB  Pullay stress =        0.00 kB

H at 12 GPa, as DFT relaxed it:
Cmce; a 3.390, b 3.344, c 3.378, α 90.0, β 90.0, γ 90.0
H 8f 0.500 0.079 0.076
H–H contacts of 0.74 Å.

VASP's OSZICAR for H at 12 GPa, and the stress from its OUTCAR, to which the script adds a correction for the finite basis (the Pulay stress):
       N       E                     dE             d eps       ncg     rms          rms(c)
DAV:   1    -0.132287976613E+02   -0.13229E+02   -0.13784E-01 10944   0.175E+00    0.128E-01
DAV:   2    -0.132291558585E+02   -0.35820E-03   -0.78961E-04 15088   0.158E-01    0.782E-02
DAV:   3    -0.132292718705E+02   -0.11601E-03   -0.16473E-04 11272   0.721E-02    0.740E-03
DAV:   4    -0.132292727191E+02   -0.84857E-06   -0.48147E-07 15200   0.371E-03    0.550E-03
DAV:   5    -0.132292713359E+02    0.13831E-05   -0.95897E-07 11696   0.477E-03    0.684E-04
DAV:   6    -0.132292715662E+02   -0.23031E-06   -0.17352E-08  6088   0.633E-04
   1 F= -.13229272E+02 E0= -.13229272E+02  d E =-.609355E-13
  in kB     110.10583   110.49274   110.29324     0.00000     0.00000     0.00000
  external pressure =      110.30 kB  Pullay stress =        0.00 kB
